# Phonons of CaMgH2S in DFT: Ca5Mg4H14S2

Calculated with VASP (r²SCAN+rVV10) and phonopy.

## The displacements

| Run | Atom | Displacement (Å) | Energy above the undisplaced cell (meV) | Restoring force over displacement (eV/Å²) | Electronic steps |
| --- | --- | --- | --- | --- | --- |
| 1 | H 1 | 0.0105 −0.0103 0.0136 | 0.46 | 2.995 | 10 |
| 2 | H 1 | 0.0105 −0.0103 −0.0136 | 1.65 | 4.030 | 10 |
| 3 | Mg 25 | 0.0105 −0.0103 0.0136 | 1.32 | 6.549 | 10 |
| 4 | Mg 25 | 0.0105 −0.0103 −0.0136 | 1.37 | 6.779 | 9 |
| 5 | S 37 | 0.0105 −0.0103 0.0136 | 0.36 | 6.836 | 9 |
| 6 | Ca 49 | 0.0105 −0.0103 0.0136 | 1.69 | 5.573 | 10 |
| 7 | H 1 | −0.0105 0.0103 −0.0136 | 0.77 | 3.021 | 9 |
| 8 | H 1 | −0.0105 0.0103 0.0136 | −0.01 | 4.055 | 10 |
| 9 | S 37 | −0.0105 0.0103 −0.0136 | 2.38 | 6.764 | 10 |
| 10 | Ca 49 | −0.0105 0.0103 −0.0136 | 0.56 | 5.560 | 10 |
| 11 | Mg 25 | −0.0105 0.0103 −0.0136 | 1.32 | 6.549 | 10 |
| 12 | Mg 25 | −0.0105 0.0103 0.0136 | 1.37 | 6.779 | 11 |

## The run that the report quotes

```
DAV:   3    -0.433299707492E+03    0.20092E-01   -0.39274E-02   592   0.792E-01    0.259E+00
DAV:   4    -0.433284131079E+03    0.15576E-01   -0.39222E-02   552   0.545E-01    0.581E-01
DAV:   5    -0.433283948406E+03    0.18267E-03   -0.62281E-03   568   0.254E-01    0.984E-02
DAV:   6    -0.433283955298E+03   -0.68923E-05   -0.46440E-04   584   0.835E-02    0.978E-02
DAV:   7    -0.433283950661E+03    0.46365E-05   -0.76527E-05   456   0.250E-02    0.684E-02
DAV:   8    -0.433283936035E+03    0.14626E-04   -0.21810E-05   464   0.126E-02    0.263E-02
DAV:   9    -0.433283937659E+03   -0.16234E-05   -0.94780E-06   456   0.949E-03
   1 F= -.43328394E+03 E0= -.43328394E+03  d E =-.700156E-19
```

```
  FREE ENERGIE OF THE ION-ELECTRON SYSTEM (eV)
  ---------------------------------------------------
  free  energy   TOTEN  =      -433.28393766 eV

  energy  without entropy=     -433.28393766  energy(sigma->0) =     -433.28393766
 POSITION                                       TOTAL-FORCE (eV/Angst)
 -----------------------------------------------------------------------------------
      3.62871     -3.50125      0.43532        -0.000707      0.032748      0.036714
      5.44307      1.85800     -6.60737         0.001024      0.032068      0.038226
      7.25742     -3.50125      0.43532        -0.000434      0.031899      0.037064
      7.25742     -3.50125     -6.60737         0.000772      0.033588      0.035994
      9.07178     -8.86050      0.43532         0.004801      0.039337      0.042497
     10.88613     -3.50125     -6.60737        -0.000726      0.033776      0.033445
     12.70049     -1.85800    -10.12871        -0.000994     -0.039398      0.038435
      9.07178     -1.85800    -10.12871         0.002299     -0.035154      0.037514
     10.88613     -7.21725     -3.08602        -0.001045     -0.033835      0.036991
      5.44307     -1.85800     -3.08602         0.000934     -0.028932      0.036336
     12.70049     -1.85800     -3.08602         0.000743     -0.032755      0.036066
      9.07178     -1.85800     -3.08602         0.002597     -0.036493      0.032605
     12.70049     -1.85800     -7.47801        -0.000907     -0.034510     -0.037735
      9.07178     -1.85800     -7.47801         0.000496     -0.033707     -0.036284
     10.88613     -7.21725     -0.43532         0.000941     -0.032373     -0.035773
      5.44307     -1.85800     -0.43532        -0.003704     -0.035131     -0.035529
      7.25742      3.50125     -7.47801         0.000836     -0.033304     -0.035726
      9.07178     -1.85800     -0.43532         0.007478     -0.042816     -0.031774
      3.62871     -3.50125      3.08602        -0.005073      0.031339     -0.033621
      5.44307      1.85800     -3.95667         0.009209      0.025945     -0.024741
      7.25742     -3.50125      3.08602         0.000840      0.032820     -0.035835
      7.25742     -3.50125     -3.95667        -0.000339      0.033152     -0.036881
      3.62871     -3.50125     -3.95667         0.000691      0.033983     -0.035224
     10.88613     -3.50125     -3.95667        -0.000205      0.033309     -0.036744
      9.07178     -0.00000      0.00000         0.019049     -0.009043      0.019577
      5.44307      0.00000      0.00000         0.000386     -0.006150      0.008713
      1.81436     -0.00000      0.00000        -0.003012     -0.000330      0.000664
      7.25742     -5.35925      0.00000        -0.000007      0.002108      0.000007
      9.07178     -0.00000     -7.04269         0.001495      0.001441     -0.001095
      5.44307      0.00000     -7.04269        -0.001425      0.000267     -0.002102
      9.07178     -0.00000     -3.52135         0.003567     -0.005301      0.005927
      5.44307      0.00000     -3.52135         0.013347     -0.003162      0.014353
      7.25742     -5.35925      3.52135        -0.003004      0.000382      0.000531
      7.25742     -5.35925     -3.52135        -0.000014      0.003069     -0.000909
      9.07178     -0.00000    -10.56404        -0.002554      0.000441     -0.002508
     10.88613     -5.35925     -3.52135         0.002638     -0.000740     -0.001489
      7.26790      0.48531     -1.74712        -0.086796     -0.049378     -0.097382
      3.62871      0.49562     -1.76067         0.014507     -0.095760     -0.002943
      5.44307     -4.86363      5.28202         0.013906     -0.096328     -0.003022
      5.44307     -4.86363     -1.76067        -0.000108     -0.100986     -0.000207
      7.25742      0.49562     -8.80336         0.000556     -0.098174      0.002942
      9.07178     -4.86363     -1.76067        -0.000104     -0.101023     -0.000226
      9.07178     -5.85487     -5.28202        -0.001859      0.097461      0.000193
     10.88613     -0.49562    -12.32471         0.002869      0.096480      0.003123
     12.70049     -5.85487     -5.28202        -0.001429      0.095004      0.016787
      7.25742     -0.49562     -5.28202        -0.001350      0.102704      0.010771
      9.07178     -5.85487      1.76067         0.001904      0.099455      0.001588
     10.88613     -0.49562     -5.28202        -0.000916      0.098491     -0.001334
      9.07178     -7.86096     -1.76067         0.004896      0.050927      0.005672
     10.88613     -2.50171     -8.80336         0.003918      0.051303      0.005760
      7.25742     -2.50171     -8.80336        -0.002550      0.054592     -0.001890
      7.25742     -2.50171     -1.76067         0.006286      0.052324      0.004973
      3.62871     -2.50171     -1.76067        -0.000279      0.053582      0.000236
     10.88613     -2.50171     -1.76067        -0.003006      0.056316      0.000445
      7.25742      2.50171     -5.28202         0.002054     -0.051603     -0.006367
      9.07178     -2.85754      1.76067        -0.004925     -0.051000     -0.006247
      5.44307     -2.85754      1.76067         0.002647     -0.052772     -0.001063
      5.44307     -2.85754     -5.28202        -0.002510     -0.057019     -0.001929
     12.70049     -2.85754     -5.28202         0.001857     -0.058307     -0.000890
      9.07178     -2.85754     -5.28202         0.000438     -0.054830      0.003325
 -----------------------------------------------------------------------------------
    total drift:                               -0.000054      0.000431     -0.000236
```

## Frequencies at the wave vectors that the supercell holds, in THz

(−0.333, −0.167, 0.500): 3.73 3.73 4.44 4.44 5.47 5.47 5.93 5.93 6.39 6.39 7.69 7.69 8.02 8.02 8.45 8.45 9.14 9.14 23.33 23.33 26.62 26.62 27.73 27.73 29.40 29.40 34.91 34.91 35.56 35.56

(−0.333, 0.333, 0.000): 4.03 4.62 4.71 4.78 5.08 5.26 5.63 5.87 6.24 6.62 7.18 7.34 7.80 8.25 8.66 8.95 9.20 9.74 22.81 23.93 26.16 26.52 26.68 27.81 28.68 30.06 34.74 35.08 35.75 36.08

(0.000, 0.500, 0.500): 4.26 4.26 4.33 4.33 4.39 4.39 4.77 4.77 5.81 5.81 6.64 6.64 7.62 7.62 8.96 8.96 9.80 9.80 24.37 24.37 25.67 25.67 28.06 28.06 28.07 28.07 35.19 35.19 37.11 37.11

Further known sources of error: the mesh of k-points or wave vectors.
